# Carrier masses: NaCr3Cl8O, polymorph S34

The nominal charges in NaCr3Cl8O are Na +1, Cr +3, Cl -1 and O -2.

Band edges (VASP, r²SCAN+U without spin–orbit coupling; interpolated by BoltzTraP2)
| State | Share that it stands for at 300 K | k-points | Valence top (eV) | Conduction bottom (eV) | Gap (eV) | Fit's miss at held-out points (meV) |
| --- | --- | --- | --- | --- | --- | --- |
| S34 | 1.00 | 132 | 2.501 | 4.467 | 1.966 | 0.8 |

Spins
U − J is 2.2 eV on Cr d, as fixed by matching HSE06's moment in this compound. The moments were started parallel, as in the lowest of the calculated orders, and the cell ended with 18.0 μB. That state is kept at every temperature. That parts the two spins' edges by 1119 meV for holes and 1003 meV for electrons. Once heat disorders the moments both spins would count alike, which can double a band's effective density of states and add up to (k/e) ln 2 to the size of its Seebeck coefficient.

Effective masses at 300 K and a net doping of 10¹⁷ per cm³, in mₑ (BoltzTraP2; the conductivity mass is the harmonic mean of three perpendicular axes; k and [u v w], a lattice direction within 8°, refer to the cell that was run, which may be oblique and unlike the conventional one, and directions in round brackets are Cartesian in its frame; ± is the largest change with a tenth of the k-points left out)
| State | Carriers | Edge at k | Valleys there, with spin | Band's width (eV) | Conductivity mass | Lightest | Heaviest | Density-of-states mass |
| --- | --- | --- | --- | --- | --- | --- | --- | --- |
| S34 | holes | (0, 0, 0.5) | 1 | 0.07 | over 30 | over 30 along (0.35, 0.94, −0.01) | over 30 along [0 −1 2] | flat |
| S34 | electrons | (0.233, −0.283, 0.417) | 2 | 0.11 | 12.5 ± 0.2 | 7.3 along (−0.48, 0.88, 0.00) | over 30 along [0 −1 2] | 8.4 |

The undoped crystal, with the gap for atoms at rest as these bands have it
| State | T (K) | Gap (eV) | N_c (per cm³) | N_v (per cm³) | Carriers of each kind (per cm³) |
| --- | --- | --- | --- | --- | --- |
| S34 | 300 | 1.97 | 6.1×10²⁰ | 8.2×10²⁰ | 22000 |
| S34 | 600 | 1.97 | 1.5×10²¹ | 1.5×10²¹ | 8.1×10¹² |
| S34 | 900 | 1.97 | 2.3×10²¹ | 1.9×10²¹ | 6.6×10¹⁵ |

No mobility from the Boltzmann equation
For holes and electrons: Moments that heat has disordered would scatter the carriers and change their bands, which this calculation leaves out.

Wall time and hardware
VASP, r²SCAN+U, the density and the bands at 132 k-points, with their fit; 26 atoms; 3620 s on 60 CPUs (AMD EPYC)
BoltzTraP2, four fits of the bands with their transport sums; 26 atoms; 17 s on 4 CPUs (Intel Xeon @ 2.80GHz)
BoltzTraP2, one fit with the sums for the Hall factor; 26 atoms; 14 s on 16 CPUs (Intel Xeon @ 2.80GHz)
